# A shear to the peak of the stress for S15: GeRh8Au3

Its self-consistent runs, the preliminary ones and those for corrections included. Energies and band edges depend on the program, functional, cutoff and k-points
| Program | Functional | Cutoff (eV) | Cell | Å³/atom | k-points | Energy (eV) | Pressure (GPa) | Largest force (eV/Å) |
| --- | --- | --- | --- | --- | --- | --- | --- | --- |
| Our DFT code | r2scan+rvv10 | 500 | Rh16Au6Ge2 | 14.517 | 21 | −190186.61390 | 0.011 | 0.0037 |
| Our DFT code | r2scan+rvv10 | 500 | Rh16Au6Ge2 | 14.517 | 45 | −190186.62099 | 0.002 | 0.0470 |
| Our DFT code | r2scan+rvv10 | 500 | Rh16Au6Ge2 | 14.517 | 72 | −190186.59994 | 0.066 | 0.0011 |
| Our DFT code | r2scan+rvv10 | 500 | Rh16Au6Ge2 | 14.662 | 72 | −190186.55923 | −2.217 | 0.0017 |
| Our DFT code | r2scan+rvv10 | 500 | Rh16Au6Ge2 | 14.662 | 72 | −190186.55932 | −2.217 | 0.0018 |
| Our DFT code | r2scan+rvv10 | 500 | Rh16Au6Ge2 | 14.662 | 72 | −190186.56896 | −2.087 | 0.0016 |
| Our DFT code | r2scan+rvv10 | 500 | Rh16Au6Ge2 | 14.521 | 72 | −190186.59995 | −0.004 | 0.0003 |
| Our DFT code | r2scan+rvv10 | 500 | Rh16Au6Ge2 | 14.535 | 72 | −190186.44200 | 0.627 | 0.0004 |
| Our DFT code | r2scan+rvv10 | 500 | Rh16Au6Ge2 | 14.575 | 72 | −190186.45017 | 0.084 | 0.0014 |
| Our DFT code | r2scan+rvv10 | 500 | Rh16Au6Ge2 | 14.581 | 72 | −190186.45026 | −0.005 | 0.0020 |
| Our DFT code | r2scan+rvv10 | 500 | Rh16Au6Ge2 | 14.526 | 72 | −190186.56581 | 0.090 | 0.0010 |
| Our DFT code | r2scan+rvv10 | 500 | Rh16Au6Ge2 | 14.532 | 72 | −190186.56605 | 0.010 | 0.0007 |
| Our DFT code | r2scan+rvv10 | 500 | Rh16Au6Ge2 | 14.542 | 72 | −190186.51357 | 0.135 | 0.0010 |
| Our DFT code | r2scan+rvv10 | 500 | Rh16Au6Ge2 | 14.551 | 72 | −190186.51374 | −0.000 | 0.0006 |
| Our DFT code | r2scan+rvv10 | 500 | Rh16Au6Ge2 | 14.571 | 72 | −190186.45009 | 0.133 | 0.0002 |
| Our DFT code | r2scan+rvv10 | 500 | Rh16Au6Ge2 | 14.580 | 72 | −190186.45026 | 0.003 | 0.0011 |
| Our DFT code | r2scan+rvv10 | 500 | Rh16Au6Ge2 | 14.609 | 72 | −190186.42866 | −0.071 | 0.0007 |
| Our DFT code | r2scan+rvv10 | 500 | Rh16Au6Ge2 | 14.603 | 72 | −190186.42878 | −0.021 | 0.0003 |
| Our DFT code | r2scan+rvv10 | 500 | Rh16Au6Ge2 | 14.602 | 72 | −190186.42880 | 0.005 | 0.0007 |
| Our DFT code | r2scan+rvv10 | 500 | Rh16Au6Ge2 | 14.566 | 72 | −190186.48274 | −0.015 | 0.0014 |
| Our DFT code | r2scan+rvv10 | 500 | Rh16Au6Ge2 | 14.565 | 72 | −190186.48275 | 0.002 | 0.0020 |
| Our DFT code | r2scan+rvv10 | 500 | Rh16Au6Ge2 | 14.594 | 72 | −190186.42121 | 0.333 | 0.0005 |
| Our DFT code | r2scan+rvv10 | 500 | Rh16Au6Ge2 | 14.617 | 72 | −190186.42237 | 0.026 | 0.0023 |
| Our DFT code | r2scan+rvv10 | 500 | Rh16Au6Ge2 | 14.619 | 72 | −190186.42237 | −0.007 | 0.0023 |
| Our DFT code | r2scan+rvv10 | 500 | Rh16Au6Ge2 | 14.619 | 72 | −190186.42237 | 0.002 | 0.0023 |
